# Phonons of TiO2 in DFT: TiRe6Si2O18

Calculated with VASP (r²SCAN+rVV10) and phonopy.

## The displacements

| Run | Atom | Displacement (Å) | Energy above the undisplaced cell (meV) | Restoring force over displacement (eV/Å²) | Electronic steps |
| --- | --- | --- | --- | --- | --- |
| 1 | O 1 | −0.0171 −0.0104 0.0000 | 2.94 | 17.430 | 12 |
| 2 | O 1 | −0.0171 0.0104 0.0000 | 1.37 | 9.100 | 12 |
| 3 | O 1 | 0.0000 0.0098 −0.0174 | 2.06 | 12.518 | 12 |
| 4 | Ti 65 | −0.0171 −0.0104 0.0000 | 3.65 | 18.953 | 12 |
| 5 | Ti 65 | 0.0000 0.0098 −0.0174 | 3.72 | 20.232 | 12 |
| 6 | O 1 | 0.0171 0.0104 0.0000 | 3.63 | 17.935 | 12 |
| 7 | O 1 | 0.0171 −0.0104 0.0000 | 1.74 | 8.994 | 12 |
| 8 | O 1 | 0.0000 −0.0098 0.0174 | 2.39 | 12.257 | 12 |
| 9 | Ti 65 | 0.0171 0.0104 0.0000 | 3.63 | 19.957 | 12 |
| 10 | Ti 65 | 0.0000 −0.0098 0.0174 | 3.83 | 20.072 | 12 |

## The run that the report quotes

```
DAV:   6    -0.117149888658E+04   -0.25173E-02   -0.26952E-02  1696   0.636E-01    0.145E-01
DAV:   7    -0.117149905303E+04   -0.16645E-03   -0.35392E-03  1808   0.283E-01    0.139E-01
DAV:   8    -0.117149884002E+04    0.21301E-03   -0.71550E-04  1592   0.116E-01    0.790E-02
DAV:   9    -0.117149877575E+04    0.64269E-04   -0.31827E-04  1632   0.565E-02    0.352E-02
DAV:  10    -0.117149874801E+04    0.27737E-04   -0.11711E-04  1424   0.393E-02    0.654E-03
DAV:  11    -0.117149874814E+04   -0.12640E-06   -0.44966E-05  1328   0.240E-02    0.564E-03
DAV:  12    -0.117149874904E+04   -0.90129E-06   -0.61384E-06   808   0.155E-02
   1 F= -.11714987E+04 E0= -.11714987E+04  d E =-.167642E-22
```

```
  FREE ENERGIE OF THE ION-ELECTRON SYSTEM (eV)
  ---------------------------------------------------
  free  energy   TOTEN  =     -1171.49874904 eV

  energy  without entropy=    -1171.49874904  energy(sigma->0) =    -1171.49874904
 POSITION                                       TOTAL-FORCE (eV/Angst)
 -----------------------------------------------------------------------------------
    -10.29695      3.39456     -4.49076        -0.011365      0.002841      0.002359
    -14.83152      3.39456     -4.49076         0.004595      0.003198      0.000907
    -10.29695     -2.10259     -4.49076        -0.012477     -0.008596     -0.005812
     -5.76237      3.39456     -4.49076        -0.017391     -0.007522     -0.013124
    -10.29695      3.39456     -9.37604        -0.015222     -0.007972     -0.014745
    -14.83152      3.39456     -9.37604        -0.016179     -0.007144     -0.016836
    -10.29695      8.89172     -9.37604        -0.019849      0.044497     -0.059030
     -5.76237      3.39456     -9.37604        -0.024874     -0.004903     -0.018656
     -3.49508     -0.64599     -0.39451        -0.008326      0.013471     -0.013403
     -8.02966     -0.64599     -0.39451        -0.012175      0.004167      0.010857
    -12.56423     -0.64599     -0.39451        -0.009951     -0.007083      0.011955
     -8.02966      4.85117     -0.39451        -0.008159      0.014357     -0.012058
    -12.56423      4.85117     -5.27978        -0.017437      0.000707      0.031922
     -8.02966     -0.64599     -5.27978        -0.013910      0.006030      0.017453
     -3.49508      4.85117     -5.27978        -0.019078      0.008945      0.018218
     -8.02966      4.85117     -5.27978        -0.028989      0.003315      0.036003
    -10.10865      4.85117     -2.04813         0.067680      0.088691     -0.068762
     -5.57407     -0.64599     -2.04813         0.028698      0.005977     -0.029658
    -10.10865     -0.64599     -2.04813         0.016950      0.005464     -0.016670
    -14.64323     -0.64599     -2.04813         0.009774     -0.004203     -0.019215
    -10.10865      4.85117     -6.93340         0.011513      0.002250     -0.005547
    -14.64323      4.85117     -6.93340         0.015199      0.005470     -0.007544
    -10.10865     -0.64599     -6.93340         0.011287      0.012748      0.005192
     -5.57407      4.85117     -6.93340         0.009625      0.006750     -0.005851
    -12.37594      3.39456     -2.83715         0.007177     -0.018541     -0.024215
     -7.84136     -2.10259     -2.83715         0.015461     -0.007553      0.011916
     -3.30679      3.39456     -2.83715         0.017051     -0.011543      0.011606
     -7.84136      3.39456     -2.83715        -0.005602      0.006065      0.002596
    -12.37594      3.39456     -7.72242         0.020431     -0.008578      0.020138
     -7.84136      8.89172     -7.72242         0.036172     -0.016427      0.028297
     -3.30679      3.39456     -7.72242         0.006465      0.002762      0.026622
     -7.84136      3.39456     -7.72242         0.016292     -0.005414      0.016915
    -10.29695      2.10259     -2.04813        -0.033184      0.035556     -0.038187
    -14.83152      2.10259     -2.04813        -0.027579      0.017900     -0.027307
    -10.29695     -3.39456     -2.04813        -0.012570     -0.008117     -0.015657
     -5.76237      2.10259     -2.04813        -0.015900      0.003815     -0.017700
    -10.29695      2.10259     -6.93340        -0.017182      0.011160     -0.009026
    -14.83152      2.10259     -6.93340        -0.011854      0.005462     -0.008426
    -10.29695      7.59974     -6.93340        -0.002397     -0.001713      0.010813
     -5.76237      2.10259     -6.93340        -0.015668      0.007180     -0.008034
    -12.56423      0.64599     -2.83715        -0.004372      0.002625     -0.004296
     -8.02966      6.14314     -2.83715        -0.030127     -0.018654      0.017007
     -3.49508      0.64599     -2.83715        -0.008389     -0.027451      0.011549
     -8.02966      0.64599     -2.83715        -0.011396     -0.004981      0.009235
     -3.49508      6.14314     -7.72242        -0.016394     -0.001849      0.017028
     -8.02966      6.14314     -7.72242        -0.015677     -0.008759      0.017654
    -12.56423      6.14314     -7.72242        -0.034151     -0.020885      0.033202
     -8.02966      0.64599     -7.72242        -0.009817      0.008873      0.020057
    -10.10865      0.64599     -4.49076         0.004456      0.002509     -0.005328
    -14.64323      0.64599     -4.49076         0.012010     -0.002943     -0.012636
    -10.10865      6.14314     -4.49076         0.010418     -0.015619      0.004036
     -5.57407      0.64599     -4.49076         0.019994     -0.018129     -0.004409
    -10.10865      0.64599     -9.37604         0.016042      0.006857     -0.030882
     -5.57407      6.14314     -9.37604         0.017046     -0.004073     -0.019320
    -10.10865      6.14314     -9.37604         0.033081     -0.025693     -0.021255
    -14.64323      6.14314     -9.37604         0.004768     -0.007335     -0.005159
    -12.37594      2.10259     -0.39451        -0.012350     -0.018229     -0.011869
     -7.84136     -3.39456     -0.39451        -0.000009      0.000104      0.000266
     -3.30679      2.10259     -0.39451         0.013803      0.005443      0.009923
     -7.84136      2.10259     -0.39451         0.019293      0.002420      0.008671
    -12.37594      2.10259     -5.27978         0.019042      0.014485      0.023680
     -7.84136      7.59974     -5.27978         0.016682      0.004403      0.018945
     -3.30679      2.10259     -5.27978         0.015776      0.000982      0.023683
     -7.84136      2.10259     -5.27978         0.016514      0.007888      0.018796
    -11.33644      3.72341     -1.23875        -0.032878     -0.173155      0.362003
     -6.80187     -1.78355     -1.22132        -0.001456      0.000926      0.012265
    -11.33644     -1.78355     -1.22132        -0.009210      0.019990      0.012214
     -6.80187      3.71360     -1.22132         0.004264      0.014899      0.019808
    -11.33644      3.71360     -6.10659        -0.001786      0.006275     -0.025601
    -15.87102      3.71360     -6.10659        -0.014702      0.009044     -0.022974
     -2.26729      3.71360     -6.10659         0.003786      0.009568     -0.023581
     -6.80187      3.71360     -6.10659         0.008839      0.001843     -0.010469
     -9.06915      4.53213     -3.66396         0.068804     -0.015170     -0.079885
    -13.60373      4.53213     -3.66396        -0.078026      0.037390     -0.049993
     -9.06915     -0.96503     -3.66396        -0.002275     -0.009718     -0.002266
     -4.53458      4.53213     -3.66396        -0.000347     -0.005169      0.000424
     -9.06915      4.53213     -8.54923        -0.005621      0.001023     -0.008193
    -13.60373      4.53213     -8.54923         0.000673      0.005664     -0.005681
     -9.06915     10.02928     -8.54923        -0.081999     -0.078235     -0.043861
     -4.53458      4.53213     -8.54923         0.027164     -0.025441     -0.015039
    -11.33644      1.78355     -3.66396         0.022283     -0.074727     -0.016952
    -15.87102      1.78355     -3.66396         0.006590     -0.006109      0.002033
     -2.26729      1.78355     -3.66396         0.002033      0.019506     -0.019636
     -6.80187      1.78355     -3.66396        -0.000129     -0.009711     -0.002932
    -11.33644      1.78355     -8.54923         0.001829     -0.013134     -0.001517
     -6.80187      7.28070     -8.54923        -0.007716     -0.000286     -0.001211
    -11.33644      7.28070     -8.54923         0.003663      0.067814     -0.096498
     -6.80187      1.78355     -8.54923         0.009129     -0.017141      0.001060
     -9.06915      0.96503     -1.22132        -0.009537      0.013555      0.028724
    -13.60373      0.96503     -1.22132         0.053625      0.048769      0.049804
     -9.06915     -4.53213     -1.22132         0.042492      0.050068      0.049678
     -4.53458      0.96503     -1.22132        -0.004801      0.011646      0.030130
     -9.06915      0.96503     -6.10659         0.002574     -0.002490     -0.014667
    -13.60373      0.96503     -6.10659        -0.001721      0.000015     -0.008585
     -9.06915      6.46218     -6.10659        -0.004215      0.023719     -0.021832
     -4.53458      0.96503     -6.10659         0.005374      0.013314     -0.023652
 -----------------------------------------------------------------------------------
    total drift:                                0.000444     -0.001013      0.000726
```

## Frequencies at the wave vectors that the supercell holds, in THz

(−0.250, −0.250, 0.500): 3.32 3.83 4.19 5.13 5.97 6.31 6.99 7.57 7.93 8.13 8.25 8.95 9.31 10.01 10.02 10.14 10.45 11.03 11.70 11.80 12.30 12.57 13.18 13.65 13.77 14.17 14.73 14.83 15.75 15.82 16.48 17.21 21.07 21.70 24.03 24.21

(0.500, 0.500, 0.000): 3.77 3.77 3.77 3.77 6.60 6.60 6.60 6.60 8.83 8.83 8.83 8.83 9.25 9.25 9.25 9.25 11.28 11.28 11.28 11.28 12.90 12.90 12.90 12.90 14.81 14.81 14.81 14.81 15.30 15.30 15.30 15.30 23.07 23.07 23.07 23.07

(0.000, 0.500, 0.000): 4.12 4.12 4.18 4.18 5.91 5.91 7.16 7.16 7.26 7.26 7.76 7.76 10.31 10.31 10.60 10.60 11.11 11.11 11.76 11.76 13.01 13.01 13.33 13.33 13.86 13.86 14.31 14.31 15.71 15.71 16.61 16.61 22.96 22.96 23.69 23.69

(0.500, 0.000, 0.000): 4.22 4.22 4.64 4.64 7.01 7.01 7.22 7.22 8.22 8.22 8.79 8.79 9.05 9.05 9.46 9.46 10.37 10.37 12.08 12.08 12.75 12.75 13.46 13.46 14.76 14.76 14.88 14.88 15.95 15.95 15.97 15.97 21.51 21.51 25.23 25.23

Further known sources of error: the phonons' missing dipole–dipole term.
